# A search for the whole electrode reaction for S1: MnAg2B12O21

Its self-consistent runs, the preliminary ones and those for corrections included. Energies and band edges depend on the cutoff and k-points, and different programs and functionals share no zero
| Program | Functional | Cutoff (eV) | Cell | Å³/atom | k-points | Energy (eV) | Pressure (GPa) | Largest force (eV/Å) |
| --- | --- | --- | --- | --- | --- | --- | --- | --- |
| VASP | r2scan+rvv10 (spin) | 500 | B6O9 | 9.215 | 12 | −134.32141 |  | 0.0608 |
| VASP | r2scan+rvv10 | 600 | B6O9 | 8.861 | 7 | −134.36670 | −0.094 | 0.0182 |
| VASP | r2scan+rvv10 | 600 | B6O9 | 8.861 | 28 | −134.36687 | −0.128 | 0.0183 |
| VASP | r2scan+rvv10 (spin) | 500 | Mn2O4 | 9.216 | 24 | −67.52365 |  | 0.0808 |
| VASP | r2scan+rvv10 (spin) | 600 | Mn2O4 | 9.145 | 24 | −67.55967 | 0.190 | 0.0027 |
| VASP | r2scan+rvv10 (spin) | 600 | Mn2O4 | 9.145 | 84 | −67.56318 | 0.190 | 0.0009 |
| VASP | r2scan+rvv10 | 500 | Mn2O4 | 9.145 | 36 | −64.30268 |  | 0.3755 |
| VASP | r2scan+rvv10 (spin) | 500 | Mn2O4 | 9.145 | 36 | −67.52875 |  | 0.0042 |
| VASP | r2scan+rvv10 (spin) | 500 | Mn2O4 | 9.145 | 36 | −67.63208 |  | 0.0850 |
| VASP | r2scan+rvv10 (spin) | 500 | Mn4O8 | 9.145 | 20 | −135.22481 |  | 0.2876 |
| VASP | r2scan+rvv10 (spin) | 500 | Mn2O4 | 9.145 | 40 | −67.52808 |  | 0.0040 |
| VASP | r2scan+rvv10 (spin) | 500 | Mn4O8 | 9.145 | 30 | −135.19733 |  | 0.1274 |
| VASP | r2scan+rvv10 (spin) | 500 | Mn2O4 | 9.145 | 39 | −67.52843 |  | 0.0042 |
| VASP | r2scan+rvv10 (spin) | 500 | Mn4O8 | 9.145 | 26 | −135.25944 |  | 0.0904 |
| VASP | r2scan+rvv10 (spin) | 500 | Mn4O8 | 9.145 | 36 | −135.24292 |  | 0.0985 |
| VASP | r2scan+rvv10 (spin) | 500 | Mn2O4 | 9.145 | 46 | −67.52791 |  | 0.0040 |
| VASP | r2scan+rvv10 (spin) | 600 | Mn4O8 | 9.107 | 8 | −135.30202 | 0.198 | 0.0148 |
| VASP | r2scan+rvv10 (spin) | 600 | Mn2O4 | 9.145 | 84 | −67.66625 | −1.633 | 0.0807 |
| VASP | r2scan+rvv10 (spin) | 500 | Ag4B12O20 | 9.296 | 8 | −357.52752 |  | 0.1297 |
| VASP | r2scan+rvv10 | 600 | Ag4B12O20 | 9.145 | 6 | −357.64772 | −0.019 | 0.0217 |
| VASP | r2scan+rvv10 | 600 | Ag4B12O20 | 9.145 | 20 | −357.65091 | −0.026 | 0.0213 |
| VASP | r2scan+rvv10 (spin) | 500 | Mn4B4 | 8.325 | 20 | −97.41902 |  | 0.1413 |
| VASP | r2scan+rvv10 (spin) | 600 | Mn4B4 | 8.321 | 30 | −97.45980 | 0.112 | 0.0031 |
| VASP | r2scan+rvv10 | 500 | Mn4B4 | 8.321 | 75 | −94.88914 |  | 0.4250 |
| VASP | r2scan+rvv10 (spin) | 500 | Mn4B4 | 8.321 | 75 | −97.41946 |  | 0.0258 |
| VASP | r2scan+rvv10 (spin) | 500 | Mn4B4 | 8.321 | 75 | −96.23990 |  | 0.5719 |
| VASP | r2scan+rvv10 (spin) | 500 | Mn4B4 | 8.321 | 75 | −96.55144 |  | 0.2802 |
| VASP | r2scan+rvv10 (spin) | 500 | Mn4B4 | 8.321 | 75 | −96.45895 |  | 0.2939 |
| VASP | r2scan+rvv10 (spin) | 500 | Mn8B8 | 8.321 | 63 | −192.90905 |  | 0.2928 |
| VASP | r2scan+rvv10 (spin) | 500 | Mn4B4 | 8.321 | 84 | −97.41586 |  | 0.0263 |
| VASP | r2scan+rvv10 (spin) | 500 | Mn8B8 | 8.321 | 63 | −193.70076 |  | 0.5464 |
| VASP | r2scan+rvv10 (spin) | 500 | Mn4B4 | 8.321 | 81 | −97.41830 |  | 0.0222 |
| VASP | r2scan+rvv10 (spin) | 500 | Mn8B8 | 8.321 | 63 | −192.76697 |  | 0.4170 |
| VASP | r2scan+rvv10 (spin) | 500 | Mn8B8 | 8.321 | 95 | −192.88329 |  | 0.4549 |
| VASP | r2scan+rvv10 (spin) | 500 | Mn4B4 | 8.321 | 80 | −97.41913 |  | 0.0167 |
| VASP | r2scan+rvv10 (spin) | 500 | Mn4B4 | 9.496 | 69 | −96.50847 |  | 0.2179 |
| VASP | r2scan+rvv10 (spin) | 500 | Mn4B4 | 9.496 | 69 | −95.75851 |  | 1.0912 |
| VASP | r2scan+rvv10 (spin) | 500 | Mn4B4 | 9.496 | 69 | −96.21898 |  | 0.7574 |
| VASP | r2scan+rvv10 (spin) | 600 | Mn4B4 | 8.321 | 126 | −97.46687 | −0.677 | 0.0274 |
| VASP | r2scan+rvv10 (spin) | 500 | B12O2 | 7.306 | 13 | −109.95421 |  | 0.0922 |
| VASP | r2scan+rvv10 | 600 | B12O2 | 7.286 | 6 | −109.97021 | 0.046 | 0.0082 |
| VASP | r2scan+rvv10 | 600 | B12O2 | 7.286 | 32 | −109.95959 | 0.060 | 0.0191 |
| VASP | r2scan+rvv10 (spin) | 500 | Li2B2O4 | 7.118 | 12 | −66.55183 |  | 0.0980 |
| VASP | r2scan+rvv10 | 600 | Li2B2O4 | 7.097 | 12 | −66.55927 | 0.023 | 0.0046 |
| VASP | r2scan+rvv10 | 600 | Li2B2O4 | 7.097 | 40 | −66.55925 | −0.016 | 0.0045 |
| VASP | r2scan+rvv10 (spin) | 500 | Ag4 | 17.437 | 16 | −75.00154 |  | 0.0000 |
| VASP | r2scan+rvv10 | 600 | Ag4 | 17.011 | 20 | −75.00322 | 0.082 | 0.0000 |
| VASP | r2scan+rvv10 (spin) | 500 | Ag4 | 17.011 | 48 | −74.95907 |  | 0.0000 |
| VASP | r2scan+rvv10 | 500 | Ag4 | 17.011 | 48 | −74.95907 |  | 0.0000 |
| VASP | r2scan+rvv10 | 600 | Ag4 | 17.011 | 148 | −75.04349 | −0.051 | 0.0000 |
